# Powder patterns and thermal motion: KLuBr4, polymorph S4

DFT here is VASP in r²SCAN+rVV10.

The nominal charges in KLuBr4 are K +1, Lu +3 and Br -1.

Conventional cell of polymorph S4 at 300 K, from DFT's static cell and the learned potential's expansion by zero-point and thermal motion together
| Space group | a (Å) | b | c | α (°) | β | γ |
| --- | --- | --- | --- | --- | --- | --- |
| P-1 | 6.818 | 14.469 | 17.365 | 84.0 | 89.3 | 76.8 |

Its highest X-ray peaks from 2θ = 3.1° to 70°, simulated for a wavelength of 1.5406 Å and lines 0.12° wide, each given by the reflection that adds the most at its top, and how far the learned potential's own cell would shift that
| h k l | d (Å) | 2θ (°) | Peak's height (highest = 100) | Shift in 2θ (°) |
| --- | --- | --- | --- | --- |
| 0 0 2 | 8.634 | 10.24 | 100 | 0.01 |
| 0 2 1 | 6.741 | 13.12 | 83 | −0.02 |
| 0 2 −1 | 6.267 | 14.12 | 76 | −0.08 |
| 1 1 2 | 5.347 | 16.56 | 57 | 0.03 |
| 2 3 0 | 3.054 | 29.21 | 84 | −0.01 |
| 1 −1 5 | 2.864 | 31.20 | 39 | −0.03 |

Mean square displacements in S4 at 300 K, in the learned potential (Å²)
| K | Br | Lu |
| --- | --- | --- |
| 0.0492 | 0.0374 | 0.0253 |

Limits and warnings
Texture, absorption, anomalous scattering and diffuse scattering are left out.
With the force constants interpolated between the supercell's own wave vectors, S4 has imaginary modes down to 0.19i THz, which are left out of any sum that meets them. At q = (0, −2/7, 1/7) in the conventional cell's reciprocal axes, interpolation gives 0.19i THz, and a supercell that holds that wave vector gives 0.19 THz. So that mode is an artefact of the interpolation.
In S4 52% of the rms force at 600 K isn't harmonic, so its values at that temperature and above are rough.
For K in S4 55% of the rms force isn't harmonic at 300 K, so that element's motion is rough from there.
No separate long-range electric term is added to the phonons, so the splitting of longitudinal from transverse optical modes is missing at Γ and rough near it.
